# Inelastic neutron scattering: Na3Hg2HN6O19, polymorph S16

The nominal charges in Na3Hg2HN6O19 are Na +1, Hg +2, H +1, N +5 and O -2.

Inelastic neutron scattering of polymorph S16: peaks of a powder's coherent one-phonon spectrum at 20 K, from the learned potential's phonons, averaged over Q from 2 to 10 1/Å
A peak is a bin, 1.29 meV wide, that stands over three combined standard errors above the dip between it and any higher one. The search starts after the first bin that lies wholly above 0.1 THz, and at most the ten highest are listed.
| Energy (meV) | THz | S (fm² per meV and atom) | Standard error of S over ten batches of directions |
| --- | --- | --- | --- |
| 3.2 | 0.78 | 0.4423 | ±0.0091 |
| 8.4 | 2.03 | 0.3632 | ±0.0025 |
| 26.5 | 6.42 | 0.0603 | ±0.0007 |
| 29.1 | 7.04 | 0.0453 | ±0.0006 |
| 36.9 | 8.92 | 0.0433 | ±0.0004 |
| 90.0 | 21.75 | 0.0385 | ±0.0002 |
| 92.6 | 22.38 | 0.0253 | ±0.0003 |
| 95.1 | 23.01 | 0.0273 | ±0.0003 |
| 102.9 | 24.88 | 0.0551 | ±0.0004 |
| 134.0 | 32.39 | 0.0191 | ±0.0002 |

Limits and warnings
The bars cover the sampling alone. Incoherent scattering, absorption, scattering by several phonons and the modes' widths are left out, as is which Q and E an instrument can reach.
With the force constants interpolated between the supercell's own wave vectors, S16 has imaginary modes down to 0.14i THz, which are left out of any sum that meets them. At q = (0, 1/8, 1/8) in the conventional cell's reciprocal axes, interpolation gives 0.14i THz, and a supercell that holds that wave vector gives 0.27 THz. So that mode is an artefact of the interpolation.
In S16 41% of the rms force at 300 K isn't harmonic, so its values at that temperature and above are rough.
For H in S16 43% of the rms force isn't harmonic at 100 K, so that element's motion is rough from there.
No separate long-range electric term is added to the phonons, so the splitting of longitudinal from transverse optical modes is missing at Γ and rough near it.
Neutrons are strongly absorbed by natural Hg, and that absorption is left out.
Ordinary hydrogen scatters mostly incoherently, so a measured spectrum would follow its own motion instead.

Wall time and hardware
The phonons, the pair distributions and the neutron spectra together, in the learned potential, for S16 (62 atoms in the cell): 158 s on one H100 and 20 CPU cores, both shared with up to five other calculations.
